# More states and competing phases in DFT: Sr2Eu2MnMo12Pb7O36

DFT here is VASP in r²SCAN+rVV10.

SrMnMo2O6, as DFT relaxed it:
P1; a 5.715, b 7.115, c 7.229, α 72.0, β 66.9, γ 88.2
Sr 0.029 0.195 0.778
Sr 0.524 0.862 0.222
Mn 0.858 0.996 0.475
Mn 0.667 0.469 0.536
Mo 0.113 0.390 0.144
Mo 0.529 0.361 0.183
Mo 0.020 0.691 0.824
Mo 0.439 0.676 0.854
O 0.929 0.279 0.466
O 0.435 0.301 0.465
O 0.734 0.486 0.855
O 0.628 0.756 0.536
O 0.813 0.569 0.158
O 0.823 0.179 0.165
O 0.207 0.884 0.870
O 0.119 0.792 0.539
O 0.263 0.460 0.808
O 0.333 0.166 0.148
O 0.729 0.878 0.837
O 0.309 0.599 0.182
Sr has 7 O at 2.40–2.70 Å; Mn has 5 O at 2.01–2.39 Å; Mo has 6 O at 1.80–2.20 Å; Mo–Mo contacts of 2.49–2.84 Å.

The relaxation of SrMnMo2O6 on the coarser k-mesh, printed by the script:
step   energy/eV  volume/Å³  force/(eV/Å)  pressure/GPa  cycles
   1  -293.92223    256.061        0.5164         0.647      20
   2  -293.94742    255.849         0.168         0.051      13
   3  -293.94945    256.111        0.1097        -0.205      14
   4  -293.95114     255.95        0.0885         -0.02      13
   5  -293.95174    255.906         0.045        -0.009      18
   6  -293.95195    255.844         0.007          0.03      15

VASP's OSZICAR for SrMnMo2O6, on the final 5×4×4 k-mesh:
       N       E                     dE             d eps       ncg     rms          rms(c)
DAV:   1     0.319982017384E+04    0.31998E+04   -0.10458E+05 32540   0.218E+03
DAV:   2     0.130063336186E+03   -0.30698E+04   -0.28839E+04 31096   0.115E+03
DAV:   3    -0.372436633361E+03   -0.50250E+03   -0.47532E+03 38752   0.437E+02
DAV:   4    -0.413513028551E+03   -0.41076E+02   -0.39311E+02 38736   0.127E+02
DAV:   5    -0.417235924666E+03   -0.37229E+01   -0.35285E+01 36704   0.296E+01
DAV:   6    -0.417954704416E+03   -0.71878E+00   -0.68429E+00 38600   0.123E+01    0.495E+01
DAV:   7    -0.300725770964E+03    0.11723E+03   -0.73680E+01 35368   0.879E+01    0.245E+01
DAV:   8    -0.292895284509E+03    0.78305E+01   -0.36957E+01 37944   0.362E+01    0.133E+01
DAV:   9    -0.293591741881E+03   -0.69646E+00   -0.59361E+00 36664   0.155E+01    0.106E+01
DAV:  10    -0.293818736247E+03   -0.22699E+00   -0.84706E-01 36528   0.867E+00    0.645E+00
DAV:  11    -0.293879402181E+03   -0.60666E-01   -0.23417E-01 35720   0.350E+00    0.351E+00
DAV:  12    -0.293923105644E+03   -0.43703E-01   -0.75568E-02 36376   0.202E+00    0.266E+00
DAV:  13    -0.293945313211E+03   -0.22208E-01   -0.31577E-02 37032   0.161E+00    0.122E+00
DAV:  14    -0.293950511397E+03   -0.51982E-02   -0.60231E-03 35784   0.736E-01    0.414E-01
DAV:  15    -0.293951073561E+03   -0.56216E-03   -0.27932E-03 36576   0.446E-01    0.180E-01
DAV:  16    -0.293951196517E+03   -0.12296E-03   -0.47320E-04 34856   0.214E-01    0.999E-02
DAV:  17    -0.293951195275E+03    0.12417E-05   -0.11989E-04 33424   0.121E-01    0.472E-02
DAV:  18    -0.293951204389E+03   -0.91134E-05   -0.21456E-05 20576   0.501E-02    0.226E-02
DAV:  19    -0.293951200362E+03    0.40268E-05   -0.84277E-06 17608   0.587E-02
   1 F= -.29395120E+03 E0= -.29395120E+03  d E =-.260804E-20  mag=    10.0001

MnMo2PbO6, as DFT relaxed it:
P1; a 5.798, b 5.800, c 10.375, α 78.6, β 73.8, γ 60.0
Mn 0.846 0.836 0.734
Mn 0.037 0.897 0.290
Mo 0.094 0.143 0.930
Mo 0.901 0.394 0.496
Mo 0.470 0.394 0.496
Mo 0.469 0.828 0.497
Pb 0.407 0.239 0.208
Pb 0.477 0.492 0.815
O 0.179 0.532 0.372
O 0.644 0.065 0.376
O 0.178 0.065 0.376
O 0.707 0.212 0.636
O 0.247 0.670 0.637
O 0.708 0.670 0.637
O 0.675 0.561 0.350
O 0.240 0.193 0.588
O 0.949 0.486 0.878
O 0.947 0.990 0.873
O 0.025 0.103 0.111
O 0.451 0.988 0.872
Mn has 4 or 6 O at 1.95–2.19 Å; Mo has 4 or 6 O at 1.77–2.14 Å, not counting any longer bonds; Pb has 3 O at 2.27–2.35 Å; Mo–Mo contacts of 2.50–2.51 Å.

The relaxation of MnMo2PbO6 on the coarser k-mesh, printed by the script:
step   energy/eV  volume/Å³  force/(eV/Å)  pressure/GPa  cycles
   1  -356.99364    298.464         0.725         0.265      32
   2  -357.01839     292.52        0.7311         1.768      39
   3  -357.07595    293.121        0.3298         0.167      40
   4   -357.0818    291.855        0.1789        -0.343      35
   5  -357.08774    291.012        0.1618         0.137      15
   6  -357.09075    290.689        0.1381         0.202      24
   7  -357.09297    290.297        0.0559         0.031      33
   8  -357.09278    290.297        0.0554         0.039      45
   9  -357.06926    284.519        0.2465          1.69      34
  10  -357.09365    289.672         0.029         0.077      40
  11  -357.09399     289.25        0.0265         0.098      22
  12  -357.09452     289.09        0.0234          0.04      18
  13  -357.10095    288.965        0.1781         0.115       5
  14  -357.10058    288.791        0.1356         0.043      19
  15  -357.10182    289.011        0.1325         0.083      18
  16  -357.10262    289.059        0.0573         0.094      18
  17  -357.10295    289.452        0.0136         0.037      17
  18  -357.10328    289.452        0.0167         0.016       5
  19  -357.08179    295.253         0.127        -1.191      16
  20  -357.10336    289.477        0.0073        -0.005      18

VASP's OSZICAR for MnMo2PbO6, on the final 5×5×3 k-mesh:
       N       E                     dE             d eps       ncg     rms          rms(c)
DAV:   1     0.486190748268E+04    0.48619E+04   -0.92681E+04 24035   0.249E+03
DAV:   2     0.832379297356E+03   -0.40295E+04   -0.37422E+04 23810   0.118E+03
DAV:   3    -0.273474220220E+03   -0.11059E+04   -0.10365E+04 34085   0.625E+02
DAV:   4    -0.456051446788E+03   -0.18258E+03   -0.17499E+03 37220   0.300E+02
DAV:   5    -0.470860830644E+03   -0.14809E+02   -0.14142E+02 34320   0.665E+01
DAV:   6    -0.473530051661E+03   -0.26692E+01   -0.25592E+01 36930   0.294E+01    0.514E+01
DAV:   7    -0.362181299329E+03    0.11135E+03   -0.68497E+01 33340   0.962E+01    0.241E+01
DAV:   8    -0.356236497143E+03    0.59448E+01   -0.28132E+01 37030   0.508E+01    0.124E+01
DAV:   9    -0.356583481430E+03   -0.34698E+00   -0.81792E+00 36930   0.192E+01    0.895E+00
DAV:  10    -0.356938894420E+03   -0.35541E+00   -0.12655E+00 36430   0.874E+00    0.703E+00
DAV:  11    -0.357023996814E+03   -0.85102E-01   -0.90234E-01 35280   0.821E+00    0.238E+00
DAV:  12    -0.357082967808E+03   -0.58971E-01   -0.22116E-01 35490   0.466E+00    0.147E+00
DAV:  13    -0.357090113956E+03   -0.71461E-02   -0.40654E-02 37120   0.230E+00    0.821E-01
DAV:  14    -0.357091278329E+03   -0.11644E-02   -0.85366E-03 35390   0.106E+00    0.522E-01
DAV:  15    -0.357092325426E+03   -0.10471E-02   -0.54238E-03 34690   0.123E+00    0.265E-01
DAV:  16    -0.357093131843E+03   -0.80642E-03   -0.14914E-03 35510   0.304E-01    0.107E-01
DAV:  17    -0.357093340067E+03   -0.20822E-03   -0.37290E-04 36720   0.223E-01    0.832E-02
DAV:  18    -0.357093559209E+03   -0.21914E-03   -0.21376E-04 32810   0.159E-01    0.708E-02
DAV:  19    -0.357093772497E+03   -0.21329E-03   -0.16737E-04 31640   0.644E-02    0.703E-02
DAV:  20    -0.357093810213E+03   -0.37716E-04   -0.49055E-05 25690   0.352E-02    0.713E-02
DAV:  21    -0.357093806257E+03    0.39553E-05   -0.48391E-06 17580   0.254E-02
   1 F= -.35709381E+03 E0= -.35709381E+03  d E =-.367055E-13  mag=    10.0007
